# A comparison of methods: BaSrHgPbO4

The nominal charges in BaSrHgPbO4 are Ba +2, Sr +2, Hg +2, Pb +2 and O -2.

VASP's OUTCAR for polymorph F1, relaxed in r2SCAN+D3(BJ)
  FREE ENERGIE OF THE ION-ELECTRON SYSTEM (eV)
  ---------------------------------------------------
  free  energy   TOTEN  =      -193.37811129 eV
  energy  without entropy=     -193.37811129  energy(sigma->0) =     -193.37811129
 Edisp (eV)   -0.87472
  in kB      -1.22268    -1.33042    -1.29647     0.00000     0.00000     0.00393
  external pressure =       -1.28 kB  Pullay stress =        0.00 kB
 VOLUME and BASIS-vectors are now :
 -----------------------------------------------------------------------------
  energy-cutoff  :      600.00
  volume of cell :      154.94
      direct lattice vectors                 reciprocal lattice vectors
    -0.000000000  3.815603695 -0.000000000     0.072202272  0.262081725  0.027978719
    -2.272319425 -0.000000000  5.863979228     0.000509131  0.000000000  0.170729955
     6.933001374 -1.907801847 -0.020674777     0.144404545  0.000000000  0.055957438
  length of vectors
     3.815603695  6.288854264  7.190733161     0.273281554  0.170730714  0.154867386

VASP's OUTCAR for polymorph F1, relaxed in r2SCAN+D4
  FREE ENERGIE OF THE ION-ELECTRON SYSTEM (eV)
  ---------------------------------------------------
  free  energy   TOTEN  =      -193.12451103 eV
  energy  without entropy=     -193.12451103  energy(sigma->0) =     -193.12451103
  Edisp (eV):   -0.61583
  in kB      -1.32113    -1.42887    -1.42510     0.00000     0.00000    -0.02029
  external pressure =       -1.39 kB  Pullay stress =        0.00 kB
 VOLUME and BASIS-vectors are now :
 -----------------------------------------------------------------------------
  energy-cutoff  :      600.00
  volume of cell :      156.05
      direct lattice vectors                 reciprocal lattice vectors
    -0.000000000  3.823068354 -0.000000000     0.071980034  0.261570003  0.028125589
    -2.296066287 -0.000000000  5.876176635     0.000928085  0.000000000  0.170541324
     6.961173050 -1.911534177 -0.037882666     0.143960068  0.000000000  0.056251178
  length of vectors
     3.823068354  6.308832875  7.218956174     0.272747210  0.170543849  0.154559685

VASP's OUTCAR for polymorph F1, relaxed in r2SCAN+rVV10
  FREE ENERGIE OF THE ION-ELECTRON SYSTEM (eV)
  ---------------------------------------------------
  free  energy   TOTEN  =      -190.06428987 eV
  energy  without entropy=     -190.06428987  energy(sigma->0) =     -190.06428987
  in kB      -0.95788    -0.77325    -0.98916    -0.00000     0.00000     0.08717
  external pressure =       -0.91 kB  Pullay stress =        0.00 kB
 VOLUME and BASIS-vectors are now :
 -----------------------------------------------------------------------------
  energy-cutoff  :      600.00
  volume of cell :      153.97
      direct lattice vectors                 reciprocal lattice vectors
    -0.000000000  3.810347489 -0.000000000     0.072314436  0.262443256  0.028044608
    -2.266444295 -0.000000000  5.844140949    -0.000608777  0.000000000  0.170875455
     6.904708809 -1.905173745  0.024599356     0.144628871  0.000000000  0.056089215
  length of vectors
     3.810347489  6.268233657  7.162771521     0.273664649  0.170876539  0.155124178

VASP's OUTCAR for polymorph S21, relaxed in r2SCAN+D3(BJ)
  FREE ENERGIE OF THE ION-ELECTRON SYSTEM (eV)
  ---------------------------------------------------
  free  energy   TOTEN  =      -773.30550243 eV
  energy  without entropy=     -773.30550243  energy(sigma->0) =     -773.30550243
 Edisp (eV)   -3.40206
  in kB      -1.34689    -1.26407    -1.24547    -0.00517    -0.03935     0.15124
  external pressure =       -1.29 kB  Pullay stress =        0.00 kB
 VOLUME and BASIS-vectors are now :
 -----------------------------------------------------------------------------
  energy-cutoff  :      600.00
  volume of cell :      636.53
      direct lattice vectors                 reciprocal lattice vectors
     7.703807655  0.007824113 -0.004137367     0.129834661 -0.034449811 -0.011671022
     1.991319935  7.505427879 -0.001561534    -0.000145647  0.133271562 -0.019167436
     1.410385245  1.585156551 11.010908134     0.000048765  0.000005956  0.090811927
  length of vectors
     7.703812739  7.765101749 11.213474295     0.134833384  0.134642939  0.090811940

VASP's OUTCAR for polymorph S21, relaxed in r2SCAN+D4
  FREE ENERGIE OF THE ION-ELECTRON SYSTEM (eV)
  ---------------------------------------------------
  free  energy   TOTEN  =      -772.31636081 eV
  energy  without entropy=     -772.31636081  energy(sigma->0) =     -772.31636081
  Edisp (eV):   -2.39059
  in kB      -1.53312    -1.35334    -1.34822     0.02538    -0.03877     0.13628
  external pressure =       -1.41 kB  Pullay stress =        0.00 kB
 VOLUME and BASIS-vectors are now :
 -----------------------------------------------------------------------------
  energy-cutoff  :      600.00
  volume of cell :      641.55
      direct lattice vectors                 reciprocal lattice vectors
     7.705394104  0.013994805  0.003250911     0.129846769 -0.034465143 -0.011748858
     1.997723057  7.527188905 -0.002362738    -0.000233365  0.132907684 -0.019024865
     1.422450069  1.586591164 11.066475627    -0.000038194  0.000038501  0.090362395
  length of vectors
     7.705407498  7.787777334 11.269761245     0.134855720  0.134262625  0.090362411

VASP's OUTCAR for polymorph S21, relaxed in r2SCAN+rVV10
  FREE ENERGIE OF THE ION-ELECTRON SYSTEM (eV)
  ---------------------------------------------------
  free  energy   TOTEN  =      -760.02706278 eV
  energy  without entropy=     -760.02706278  energy(sigma->0) =     -760.02706278
  in kB      -0.99709    -1.23913    -1.08453    -0.07045     0.12485    -0.47737
  external pressure =       -1.11 kB  Pullay stress =        0.00 kB
 VOLUME and BASIS-vectors are now :
 -----------------------------------------------------------------------------
  energy-cutoff  :      600.00
  volume of cell :      633.11
      direct lattice vectors                 reciprocal lattice vectors
     7.709569017 -0.005388562 -0.009171691     0.129670616 -0.034464692 -0.011962802
     1.990442636  7.488195804  0.001969238     0.000070511  0.133529818 -0.019181406
     1.429869225  1.574186965 10.963832484     0.000108462 -0.000052815  0.091202420
  length of vectors
     7.709576355  7.748221871 11.168178604     0.134704834  0.134900495  0.091202500

VASP's OUTCAR for polymorph S6, relaxed in r2SCAN+D3(BJ)
  FREE ENERGIE OF THE ION-ELECTRON SYSTEM (eV)
  ---------------------------------------------------
  free  energy   TOTEN  =      -773.29289341 eV
  energy  without entropy=     -773.29289341  energy(sigma->0) =     -773.29289341
 Edisp (eV)   -3.41174
  in kB      -0.95619    -1.20571    -0.94995     0.11469     0.10909     0.07113
  external pressure =       -1.04 kB  Pullay stress =        0.00 kB
 VOLUME and BASIS-vectors are now :
 -----------------------------------------------------------------------------
  energy-cutoff  :      600.00
  volume of cell :      634.88
      direct lattice vectors                 reciprocal lattice vectors
     7.167414110  0.014287279 -0.012193482     0.139536660 -0.023015697 -0.017370542
     1.213514565  7.354944225  0.002913263    -0.000300588  0.136019414 -0.017311980
     1.753015475  1.536965372 12.045427263     0.000141324 -0.000056196  0.083005659
  length of vectors
     7.167438722  7.454383317 12.268970770     0.142484867  0.137117016  0.083005798

VASP's OUTCAR for polymorph S6, relaxed in r2SCAN+D4
  FREE ENERGIE OF THE ION-ELECTRON SYSTEM (eV)
  ---------------------------------------------------
  free  energy   TOTEN  =      -772.30132851 eV
  energy  without entropy=     -772.30132851  energy(sigma->0) =     -772.30132851
  Edisp (eV):   -2.39490
  in kB      -1.06337    -1.23483    -1.00445     0.15809     0.08550     0.04256
  external pressure =       -1.10 kB  Pullay stress =        0.00 kB
 VOLUME and BASIS-vectors are now :
 -----------------------------------------------------------------------------
  energy-cutoff  :      600.00
  volume of cell :      640.26
      direct lattice vectors                 reciprocal lattice vectors
     7.199551864  0.029827522 -0.019216605     0.138947982 -0.023241600 -0.017174486
     1.234820872  7.373885823  0.011351960    -0.000608980  0.135742566 -0.017459871
     1.752447255  1.559966224 12.066905621     0.000221848 -0.000164712  0.082860362
  length of vectors
     7.199639297  7.476570309 12.292875061     0.141921375  0.136862202  0.082860823

VASP's OUTCAR for polymorph S6, relaxed in r2SCAN+rVV10
  FREE ENERGIE OF THE ION-ELECTRON SYSTEM (eV)
  ---------------------------------------------------
  free  energy   TOTEN  =      -760.01419992 eV
  energy  without entropy=     -760.01419992  energy(sigma->0) =     -760.01419992
  in kB      -1.81763    -0.88688    -0.78450     0.12878    -0.41867    -0.08532
  external pressure =       -1.16 kB  Pullay stress =        0.00 kB
 VOLUME and BASIS-vectors are now :
 -----------------------------------------------------------------------------
  energy-cutoff  :      600.00
  volume of cell :      631.67
      direct lattice vectors                 reciprocal lattice vectors
     7.155523557 -0.018173071  0.006761882     0.139709806 -0.023185412 -0.017474603
     1.215520090  7.332281832 -0.010409271     0.000362653  0.136298296 -0.017452726
     1.760089568  1.536208358 12.033701018    -0.000078191  0.000130928  0.083094676
  length of vectors
     7.155549829  7.432358596 12.258377200     0.142694622  0.137411625  0.083094816

VASP's OUTCAR for polymorph S51, relaxed in r2SCAN+D3(BJ)
  FREE ENERGIE OF THE ION-ELECTRON SYSTEM (eV)
  ---------------------------------------------------
  free  energy   TOTEN  =     -1546.52497923 eV
  energy  without entropy=    -1546.52497923  energy(sigma->0) =    -1546.52497923
 Edisp (eV)   -6.80507
  in kB      -1.28053    -1.38682    -1.22014     0.00082     0.01232    -0.08066
  external pressure =       -1.30 kB  Pullay stress =        0.00 kB
 VOLUME and BASIS-vectors are now :
 -----------------------------------------------------------------------------
  energy-cutoff  :      600.00
  volume of cell :     1273.04
      direct lattice vectors                 reciprocal lattice vectors
     7.712465077  0.007617814 -0.001573449     0.129691457 -0.034113970 -0.012101488
     1.977482179  7.517393335  0.001191308    -0.000135317  0.133063449 -0.019050576
     2.877268404  3.147379359 21.963209938     0.000009298 -0.000009661  0.045530852
  length of vectors
     7.712469000  7.773135773 22.373360523     0.134647996  0.134420326  0.045530854

VASP's OUTCAR for polymorph S51, relaxed in r2SCAN+D4
  FREE ENERGIE OF THE ION-ELECTRON SYSTEM (eV)
  ---------------------------------------------------
  free  energy   TOTEN  =     -1544.54422723 eV
  energy  without entropy=    -1544.54422723  energy(sigma->0) =    -1544.54422723
  Edisp (eV):   -4.78894
  in kB      -1.82320    -0.91322    -1.18215     0.17797     0.05822    -0.02973
  external pressure =       -1.31 kB  Pullay stress =        0.00 kB
 VOLUME and BASIS-vectors are now :
 -----------------------------------------------------------------------------
  energy-cutoff  :      600.00
  volume of cell :     1280.93
      direct lattice vectors                 reciprocal lattice vectors
     7.716040299 -0.000000000  0.000000000     0.129600153 -0.034296386 -0.012341391
     1.991269953  7.524667248  0.000000000     0.000000000  0.132896242 -0.018846625
     2.928846889  3.128710610 22.061980872    -0.000000000 -0.000000000  0.045326846
  length of vectors
     7.716040299  7.783686352 22.474384845     0.134628197  0.134225953  0.045326846

VASP's OUTCAR for polymorph S51, relaxed in r2SCAN+rVV10
  FREE ENERGIE OF THE ION-ELECTRON SYSTEM (eV)
  ---------------------------------------------------
  free  energy   TOTEN  =     -1519.96691155 eV
  energy  without entropy=    -1519.96691155  energy(sigma->0) =    -1519.96691155
  in kB      -1.16839    -1.39493    -1.23487    -0.08467     0.24603    -0.62548
  external pressure =       -1.27 kB  Pullay stress =        0.00 kB
 VOLUME and BASIS-vectors are now :
 -----------------------------------------------------------------------------
  energy-cutoff  :      600.00
  volume of cell :     1265.23
      direct lattice vectors                 reciprocal lattice vectors
     7.718661246 -0.005016669 -0.010409724     0.129517276 -0.034147983 -0.012364772
     1.976537426  7.497876212 -0.003364731     0.000060873  0.133346470 -0.019126251
     2.912462263  3.133252301 21.854016969     0.000061702  0.000004265  0.045749344
  length of vectors
     7.718669896  7.754022131 22.268762069     0.134512814  0.134711166  0.045749385

VASP's OUTCAR for polymorph S60, relaxed in r2SCAN+D3(BJ)
  FREE ENERGIE OF THE ION-ELECTRON SYSTEM (eV)
  ---------------------------------------------------
  free  energy   TOTEN  =     -1159.88017543 eV
  energy  without entropy=    -1159.88017543  energy(sigma->0) =    -1159.88017543
 Edisp (eV)   -5.11132
  in kB      -1.41046    -1.45144    -1.47474     0.05954     0.04222    -0.07261
  external pressure =       -1.45 kB  Pullay stress =        0.00 kB
 VOLUME and BASIS-vectors are now :
 -----------------------------------------------------------------------------
  energy-cutoff  :      600.00
  volume of cell :      953.33
      direct lattice vectors                 reciprocal lattice vectors
     7.195446115  0.017218346  0.012343450     0.139049547 -0.023190758 -0.010063177
     1.226500495  7.354555964 -0.001330697    -0.000307169  0.136019433 -0.010678431
     1.540984652  1.418476004 18.023897873    -0.000095249  0.000025924  0.055487998
  length of vectors
     7.195477304  7.456124909 18.145181245     0.141328890  0.136438299  0.055488086

VASP's OUTCAR for polymorph S60, relaxed in r2SCAN+D4
  FREE ENERGIE OF THE ION-ELECTRON SYSTEM (eV)
  ---------------------------------------------------
  free  energy   TOTEN  =     -1158.39533235 eV
  energy  without entropy=    -1158.39533235  energy(sigma->0) =    -1158.39533235
  Edisp (eV):   -3.59036
  in kB      -1.12686    -1.21983    -1.20559     0.12077    -0.04155    -0.03600
  external pressure =       -1.18 kB  Pullay stress =        0.00 kB
 VOLUME and BASIS-vectors are now :
 -----------------------------------------------------------------------------
  energy-cutoff  :      600.00
  volume of cell :      961.06
      direct lattice vectors                 reciprocal lattice vectors
     7.225950199  0.031453702  0.020080742     0.138520484 -0.023426820 -0.010221574
     1.246167786  7.372358093 -0.008916805    -0.000561626  0.135724050 -0.010494663
     1.569579040  1.402639060 18.055876797    -0.000154332  0.000093081  0.055389815
  length of vectors
     7.226046558  7.476943059 18.178164418     0.140858869  0.136130347  0.055390108

VASP's OUTCAR for polymorph S60, relaxed in r2SCAN+rVV10
  FREE ENERGIE OF THE ION-ELECTRON SYSTEM (eV)
  ---------------------------------------------------
  free  energy   TOTEN  =     -1139.96154410 eV
  energy  without entropy=    -1139.96154410  energy(sigma->0) =    -1139.96154410
  in kB      -1.94456    -1.30444    -1.39962     0.22590     0.46289     0.10482
  external pressure =       -1.55 kB  Pullay stress =        0.00 kB
 VOLUME and BASIS-vectors are now :
 -----------------------------------------------------------------------------
  energy-cutoff  :      600.00
  volume of cell :      948.50
      direct lattice vectors                 reciprocal lattice vectors
     7.181991156 -0.020880018 -0.008235410     0.139157955 -0.023290665 -0.010016547
     1.227991925  7.333330931  0.008654670     0.000384177  0.136311822 -0.010568453
     1.528525355  1.391292723 18.000446848     0.000063482 -0.000076195  0.055554675
  length of vectors
     7.182026230  7.435440916 18.118724346     0.141448657  0.136721442  0.055554764

VASP's OUTCAR for polymorph S34, relaxed in r2SCAN+D3(BJ)
  FREE ENERGIE OF THE ION-ELECTRON SYSTEM (eV)
  ---------------------------------------------------
  free  energy   TOTEN  =     -1546.56527701 eV
  energy  without entropy=    -1546.56527701  energy(sigma->0) =    -1546.56527701
 Edisp (eV)   -6.81372
  in kB      -1.25374    -1.42571    -1.24787    -0.02298     0.04111    -0.01147
  external pressure =       -1.31 kB  Pullay stress =        0.00 kB
 VOLUME and BASIS-vectors are now :
 -----------------------------------------------------------------------------
  energy-cutoff  :      600.00
  volume of cell :     1271.36
      direct lattice vectors                 reciprocal lattice vectors
     7.480071149  0.013673517  0.005488412     0.133662776  0.012848257  0.003141784
    -0.862924053  8.979657948 -0.010225043    -0.000205890  0.111346677  0.003201734
    -0.392458131 -0.544906108 18.924957599    -0.000038875  0.000056434  0.052841096
  length of vectors
     7.480085660  9.021030947 18.936867908     0.134315622  0.111392890  0.052841140

VASP's OUTCAR for polymorph S34, relaxed in r2SCAN+D4
  FREE ENERGIE OF THE ION-ELECTRON SYSTEM (eV)
  ---------------------------------------------------
  free  energy   TOTEN  =     -1544.58477574 eV
  energy  without entropy=    -1544.58477574  energy(sigma->0) =    -1544.58477574
  Edisp (eV):   -4.78620
  in kB      -1.20937    -1.34820    -1.27437     0.01465    -0.04045     0.04494
  external pressure =       -1.28 kB  Pullay stress =        0.00 kB
 VOLUME and BASIS-vectors are now :
 -----------------------------------------------------------------------------
  energy-cutoff  :      600.00
  volume of cell :     1281.55
      direct lattice vectors                 reciprocal lattice vectors
     7.501172167 -0.006841890 -0.001868763     0.133324063  0.011975770  0.002575021
    -0.810165265  9.020065791 -0.002991908     0.000101961  0.110874202  0.003338783
    -0.314644786 -0.570132888 18.942565742     0.000013169  0.000018694  0.052791940
  length of vectors
     7.501175520  9.056376957 18.953755558     0.133885606  0.110924508  0.052791945

VASP's OUTCAR for polymorph S34, relaxed in r2SCAN+rVV10
  FREE ENERGIE OF THE ION-ELECTRON SYSTEM (eV)
  ---------------------------------------------------
  free  energy   TOTEN  =     -1520.00849983 eV
  energy  without entropy=    -1520.00849983  energy(sigma->0) =    -1520.00849983
  in kB      -1.16968    -1.92216    -1.48143     0.04891    -0.21060    -0.38477
  external pressure =       -1.52 kB  Pullay stress =        0.00 kB
 VOLUME and BASIS-vectors are now :
 -----------------------------------------------------------------------------
  energy-cutoff  :      600.00
  volume of cell :     1265.02
      direct lattice vectors                 reciprocal lattice vectors
     7.459682721 -0.020091838 -0.011419563     0.134092969  0.012765369  0.003023086
    -0.852817643  8.957414626  0.004018566     0.000305530  0.111667048  0.003113804
    -0.376760978 -0.527026573 18.937165603     0.000080796 -0.000015999  0.052807375
  length of vectors
     7.459718520  8.997921474 18.948243901     0.134733136  0.111710871  0.052807439

VASP's OUTCAR for polymorph S20, relaxed in r2SCAN+D3(BJ)
  FREE ENERGIE OF THE ION-ELECTRON SYSTEM (eV)
  ---------------------------------------------------
  free  energy   TOTEN  =     -1159.96985759 eV
  energy  without entropy=    -1159.96985759  energy(sigma->0) =    -1159.96985759
 Edisp (eV)   -5.11603
  in kB      -1.09269    -1.02649    -1.13911     0.01744    -0.04186    -0.01713
  external pressure =       -1.09 kB  Pullay stress =        0.00 kB
 VOLUME and BASIS-vectors are now :
 -----------------------------------------------------------------------------
  energy-cutoff  :      600.00
  volume of cell :      952.51
      direct lattice vectors                 reciprocal lattice vectors
     7.469847980  0.006390363 -0.013961695     0.133915034  0.002816821  0.024563187
    -0.201797517  9.466364564  0.014601784    -0.000027214  0.105584509  0.033766743
    -2.379736124 -4.307779920 13.467987407     0.000138854 -0.000111553  0.074238998
  length of vectors
     7.469863761  9.468526470 14.338995664     0.136178269  0.110852524  0.074239212

VASP's OUTCAR for polymorph S20, relaxed in r2SCAN+D4
  FREE ENERGIE OF THE ION-ELECTRON SYSTEM (eV)
  ---------------------------------------------------
  free  energy   TOTEN  =     -1158.48238649 eV
  energy  without entropy=    -1158.48238649  energy(sigma->0) =    -1158.48238649
  Edisp (eV):   -3.59136
  in kB      -1.36564    -1.50110    -1.42020     0.04428    -0.03645    -0.04233
  external pressure =       -1.43 kB  Pullay stress =        0.00 kB
 VOLUME and BASIS-vectors are now :
 -----------------------------------------------------------------------------
  energy-cutoff  :      600.00
  volume of cell :      960.66
      direct lattice vectors                 reciprocal lattice vectors
     7.489737735  0.018272018 -0.026143184     0.133595810  0.002587336  0.024666389
    -0.187258058  9.478381751  0.019992041    -0.000140076  0.105429696  0.033556666
    -2.414863602 -4.309999261 13.531250246     0.000258322 -0.000150771  0.073901079
  length of vectors
     7.489805649  9.480252417 14.404943355     0.135878496  0.110641268  0.073901684

VASP's OUTCAR for polymorph S20, relaxed in r2SCAN+rVV10
  FREE ENERGIE OF THE ION-ELECTRON SYSTEM (eV)
  ---------------------------------------------------
  free  energy   TOTEN  =     -1140.05284285 eV
  energy  without entropy=    -1140.05284285  energy(sigma->0) =    -1140.05284285
  in kB      -0.84940    -1.22586    -1.63759    -0.41253     0.22115     0.01427
  external pressure =       -1.24 kB  Pullay stress =        0.00 kB
 VOLUME and BASIS-vectors are now :
 -----------------------------------------------------------------------------
  energy-cutoff  :      600.00
  volume of cell :      947.23
      direct lattice vectors                 reciprocal lattice vectors
     7.449022978 -0.008593061  0.021947792     0.134176073  0.002840508  0.024774914
    -0.198382877  9.465991057 -0.010897440     0.000022024  0.105680832  0.033901527
    -2.388861351 -4.308232425 13.431554354    -0.000219232  0.000081101  0.074438569
  length of vectors
     7.449060268  9.468075898 14.306438325     0.136473747  0.110985369  0.074438936

VASP's OUTCAR for polymorph S28, relaxed in r2SCAN+D3(BJ)
  FREE ENERGIE OF THE ION-ELECTRON SYSTEM (eV)
  ---------------------------------------------------
  free  energy   TOTEN  =     -1546.57981710 eV
  energy  without entropy=    -1546.57981710  energy(sigma->0) =    -1546.57981710
 Edisp (eV)   -6.80373
  in kB      -1.18524    -1.11642    -1.15732    -0.00803    -0.11379     0.10694
  external pressure =       -1.15 kB  Pullay stress =        0.00 kB
 VOLUME and BASIS-vectors are now :
 -----------------------------------------------------------------------------
  energy-cutoff  :      600.00
  volume of cell :     1273.08
      direct lattice vectors                 reciprocal lattice vectors
     7.763717124 -0.001059491  0.002449299     0.128796251  0.022022198  0.034978824
    -1.891663998 11.050173640  0.008294093     0.000009831  0.090492006  0.007983049
    -3.805877817 -1.308528129 14.837533299    -0.000021266 -0.000054220  0.067386411
  length of vectors
     7.763717583 11.210923197 15.373657542     0.135266291  0.090843450  0.067386436

VASP's OUTCAR for polymorph S28, relaxed in r2SCAN+D4
  FREE ENERGIE OF THE ION-ELECTRON SYSTEM (eV)
  ---------------------------------------------------
  free  energy   TOTEN  =     -1544.59982594 eV
  energy  without entropy=    -1544.59982594  energy(sigma->0) =    -1544.59982594
  Edisp (eV):   -4.78630
  in kB      -0.92748    -1.23288    -1.71251     0.01853    -0.05564     0.16575
  external pressure =       -1.29 kB  Pullay stress =        0.00 kB
 VOLUME and BASIS-vectors are now :
 -----------------------------------------------------------------------------
  energy-cutoff  :      600.00
  volume of cell :     1281.60
      direct lattice vectors                 reciprocal lattice vectors
     7.777072963  0.000843274  0.002043912     0.128571506  0.021917145  0.035000137
    -1.892214418 11.102791378 -0.001617977    -0.000011885  0.090066590  0.008064179
    -3.813533599 -1.329328346 14.841280334    -0.000017708  0.000006801  0.067375691
  length of vectors
     7.777073277 11.262879490 15.380954272     0.135040745  0.090426886  0.067375693

VASP's OUTCAR for polymorph S28, relaxed in r2SCAN+rVV10
  FREE ENERGIE OF THE ION-ELECTRON SYSTEM (eV)
  ---------------------------------------------------
  free  energy   TOTEN  =     -1520.02300775 eV
  energy  without entropy=    -1520.02300775  energy(sigma->0) =    -1520.02300775
  in kB      -1.69045    -1.51000    -1.08317    -0.04563     0.49240     0.15606
  external pressure =       -1.43 kB  Pullay stress =        0.00 kB
 VOLUME and BASIS-vectors are now :
 -----------------------------------------------------------------------------
  energy-cutoff  :      600.00
  volume of cell :     1266.22
      direct lattice vectors                 reciprocal lattice vectors
     7.748474691 -0.001010383 -0.003278035     0.129075330  0.022084221  0.034964498
    -1.885011271 11.000127231  0.010845738     0.000015293  0.090902644  0.008130454
    -3.797161025 -1.328148727 14.856525083     0.000028469 -0.000061489  0.067312270
  length of vectors
     7.748475450 11.160474193 15.391515469     0.135538444  0.091265520  0.067312305

VASP's OUTCAR for polymorph S40, relaxed in r2SCAN+D3(BJ)
  FREE ENERGIE OF THE ION-ELECTRON SYSTEM (eV)
  ---------------------------------------------------
  free  energy   TOTEN  =     -1159.91576901 eV
  energy  without entropy=    -1159.91576901  energy(sigma->0) =    -1159.91576901
 Edisp (eV)   -5.11562
  in kB      -1.19325    -1.21093    -0.98360     0.00663     0.02243     0.07189
  external pressure =       -1.13 kB  Pullay stress =        0.00 kB
 VOLUME and BASIS-vectors are now :
 -----------------------------------------------------------------------------
  energy-cutoff  :      600.00
  volume of cell :      952.49
      direct lattice vectors                 reciprocal lattice vectors
     7.478803312 -0.009416884  0.007812427     0.133676941 -0.033051791 -0.007014143
     2.863743890 11.579490720  0.013347644     0.000149327  0.086367431 -0.038845547
     1.799931932  4.945058421 11.001538137    -0.000095108 -0.000081315  0.090948491
  length of vectors
     7.478813321 11.928361689 12.195376137     0.137880904  0.094701277  0.090948577

VASP's OUTCAR for polymorph S40, relaxed in r2SCAN+D4
  FREE ENERGIE OF THE ION-ELECTRON SYSTEM (eV)
  ---------------------------------------------------
  free  energy   TOTEN  =     -1158.42888176 eV
  energy  without entropy=    -1158.42888176  energy(sigma->0) =    -1158.42888176
  Edisp (eV):   -3.59216
  in kB      -1.26690    -1.35456    -1.11633    -0.01925     0.05398     0.10465
  external pressure =       -1.25 kB  Pullay stress =        0.00 kB
 VOLUME and BASIS-vectors are now :
 -----------------------------------------------------------------------------
  energy-cutoff  :      600.00
  volume of cell :      960.37
      direct lattice vectors                 reciprocal lattice vectors
     7.502013171 -0.018812009  0.024305773     0.133239085 -0.032761671 -0.007310206
     2.858108457 11.620148698  0.015904071     0.000341318  0.086026525 -0.038766225
     1.823656527  4.958064327 11.018547658    -0.000294404 -0.000051901  0.090828143
  length of vectors
     7.502076131 11.966490406 12.219513799     0.137402401  0.094358358  0.090828635

VASP's OUTCAR for polymorph S40, relaxed in r2SCAN+rVV10
  FREE ENERGIE OF THE ION-ELECTRON SYSTEM (eV)
  ---------------------------------------------------
  free  energy   TOTEN  =     -1139.99726270 eV
  energy  without entropy=    -1139.99726270  energy(sigma->0) =    -1139.99726270
  in kB      -1.19496    -1.70542    -1.30542    -0.18508     0.50336    -0.39278
  external pressure =       -1.40 kB  Pullay stress =        0.00 kB
 VOLUME and BASIS-vectors are now :
 -----------------------------------------------------------------------------
  energy-cutoff  :      600.00
  volume of cell :      947.80
      direct lattice vectors                 reciprocal lattice vectors
     7.451613351  0.005456287 -0.020355947     0.134203505 -0.033203167 -0.007296832
     2.859454049 11.556660456  0.004253042    -0.000168935  0.086586204 -0.038632261
     1.814577732  4.915110295 11.008265790     0.000248228 -0.000094850  0.090842263
  length of vectors
     7.451643152 11.905162597 12.191510049     0.138442316  0.094813770  0.090842651

VASP's OUTCAR for polymorph S161, relaxed in r2SCAN+D3(BJ)
  FREE ENERGIE OF THE ION-ELECTRON SYSTEM (eV)
  ---------------------------------------------------
  free  energy   TOTEN  =      -386.58035964 eV
  energy  without entropy=     -386.58035964  energy(sigma->0) =     -386.58035964
 Edisp (eV)   -1.80368
  in kB      -1.44187    -1.82503    -1.54551     0.00000     0.00000     0.07542
  external pressure =       -1.60 kB  Pullay stress =        0.00 kB
 VOLUME and BASIS-vectors are now :
 -----------------------------------------------------------------------------
  energy-cutoff  :      600.00
  volume of cell :      300.47
      direct lattice vectors                 reciprocal lattice vectors
     0.000000000 -5.411156801  0.000000000     0.000000000 -0.184803368  0.000000000
    -7.420953265  0.000000000 -0.008312864    -0.134707527  0.000000000 -0.041109702
     2.282718594  0.000000000 -7.479970931     0.000149707  0.000000000 -0.133644672
  length of vectors
     5.411156801  7.420957921  7.820535104     0.184803368  0.140840780  0.133644756

VASP's OUTCAR for polymorph S161, relaxed in r2SCAN+D4
  FREE ENERGIE OF THE ION-ELECTRON SYSTEM (eV)
  ---------------------------------------------------
  free  energy   TOTEN  =      -386.04854028 eV
  energy  without entropy=     -386.04854028  energy(sigma->0) =     -386.04854028
  Edisp (eV):   -1.26246
  in kB      -0.90550    -1.35949    -0.91399     0.00000     0.00000    -0.02989
  external pressure =       -1.06 kB  Pullay stress =        0.00 kB
 VOLUME and BASIS-vectors are now :
 -----------------------------------------------------------------------------
  energy-cutoff  :      600.00
  volume of cell :      302.31
      direct lattice vectors                 reciprocal lattice vectors
     0.000000000 -5.422430007  0.000000000     0.000000000 -0.184419162  0.000000000
    -7.441250012  0.000000000 -0.020349089    -0.134274344  0.000000000 -0.040838866
     2.276846132  0.000000000 -7.486055587     0.000364993  0.000000000 -0.133470685
  length of vectors
     5.422430007  7.441277836  7.824644181     0.184419162  0.140347471  0.133471184

VASP's OUTCAR for polymorph S161, relaxed in r2SCAN+rVV10
  FREE ENERGIE OF THE ION-ELECTRON SYSTEM (eV)
  ---------------------------------------------------
  free  energy   TOTEN  =      -379.97970728 eV
  energy  without entropy=     -379.97970728  energy(sigma->0) =     -379.97970728
  in kB      -1.32229    -1.65985    -0.96744     0.00000     0.00000    -0.07819
  external pressure =       -1.32 kB  Pullay stress =        0.00 kB
 VOLUME and BASIS-vectors are now :
 -----------------------------------------------------------------------------
  energy-cutoff  :      600.00
  volume of cell :      298.93
      direct lattice vectors                 reciprocal lattice vectors
     0.000000000 -5.400889623  0.000000000     0.000000000 -0.185154682  0.000000000
    -7.408161709 -0.000000000 -0.004440342    -0.134961437 -0.000000000 -0.041403730
     2.291630790  0.000000000 -7.469901568     0.000080225  0.000000000 -0.133845961
  length of vectors
     5.400889623  7.408163039  7.813514005     0.185154682  0.141169609  0.133845985

VASP's OUTCAR for Ba2PbO4, relaxed in r2SCAN+D3(BJ)
  FREE ENERGIE OF THE ION-ELECTRON SYSTEM (eV)
  ---------------------------------------------------
  free  energy   TOTEN  =      -151.90907297 eV
  energy  without entropy=     -151.90907297  energy(sigma->0) =     -151.90907297
 Edisp (eV)   -0.75444
  in kB      -1.24519    -1.24519    -1.01291     0.00000     0.00000     0.00000
  external pressure =       -1.17 kB  Pullay stress =        0.00 kB
 VOLUME and BASIS-vectors are now :
 -----------------------------------------------------------------------------
  energy-cutoff  :      600.00
  volume of cell :      123.26
      direct lattice vectors                 reciprocal lattice vectors
     0.000000000 -4.315001605  0.000000000     0.000000000 -0.231749624  0.075525821
    -4.315001605  0.000000000  0.000000000    -0.231749624  0.000000000 -0.075525821
     2.157500802 -2.157500802 -6.620252469     0.000000000  0.000000000 -0.151051641
  length of vectors
     4.315001605  4.315001605  7.289537857     0.243745847  0.243745847  0.151051641

VASP's OUTCAR for Ba2PbO4, relaxed in r2SCAN+D4
  FREE ENERGIE OF THE ION-ELECTRON SYSTEM (eV)
  ---------------------------------------------------
  free  energy   TOTEN  =      -151.69515568 eV
  energy  without entropy=     -151.69515568  energy(sigma->0) =     -151.69515568
  Edisp (eV):   -0.53838
  in kB      -1.08463    -1.08463    -0.94763     0.00000     0.00000     0.00000
  external pressure =       -1.04 kB  Pullay stress =        0.00 kB
 VOLUME and BASIS-vectors are now :
 -----------------------------------------------------------------------------
  energy-cutoff  :      600.00
  volume of cell :      123.67
      direct lattice vectors                 reciprocal lattice vectors
    -0.000000000 -4.320763851  0.000000000    -0.000000000 -0.231440559  0.075481457
    -4.320763851  0.000000000 -0.000000000    -0.231440559  0.000000000 -0.075481457
     2.160381926 -2.160381926 -6.624143487     0.000000000 -0.000000000 -0.150962913
  length of vectors
     4.320763851  4.320763851  7.294777383     0.243438252  0.243438252  0.150962913

VASP's OUTCAR for Ba2PbO4, relaxed in r2SCAN+rVV10
  FREE ENERGIE OF THE ION-ELECTRON SYSTEM (eV)
  ---------------------------------------------------
  free  energy   TOTEN  =      -149.29984971 eV
  energy  without entropy=     -149.29984971  energy(sigma->0) =     -149.29984971
  in kB      -0.13709    -0.13709    -0.17588     0.00000     0.00000     0.00000
  external pressure =       -0.15 kB  Pullay stress =        0.00 kB
 VOLUME and BASIS-vectors are now :
 -----------------------------------------------------------------------------
  energy-cutoff  :      600.00
  volume of cell :      122.96
      direct lattice vectors                 reciprocal lattice vectors
    -4.308927857 -0.000000000  0.000000000    -0.232076292 -0.000000000 -0.075500971
    -0.000000000  4.308927857 -0.000000000    -0.000000000  0.232076292 -0.075500971
     2.154463929 -2.154463929 -6.622431369     0.000000000 -0.000000000 -0.151001942
  length of vectors
     4.308927857  4.308927857  7.289720631     0.244048770  0.244048770  0.151001942

VASP's OUTCAR for Sr2PbO4, relaxed in r2SCAN+D3(BJ)
  FREE ENERGIE OF THE ION-ELECTRON SYSTEM (eV)
  ---------------------------------------------------
  free  energy   TOTEN  =      -272.89521717 eV
  energy  without entropy=     -272.89521717  energy(sigma->0) =     -272.89521717
 Edisp (eV)   -1.55761
  in kB      -1.27919    -1.25105    -1.37584     0.00000     0.00000     0.00000
  external pressure =       -1.30 kB  Pullay stress =        0.00 kB
 VOLUME and BASIS-vectors are now :
 -----------------------------------------------------------------------------
  energy-cutoff  :      600.00
  volume of cell :      217.28
      direct lattice vectors                 reciprocal lattice vectors
     0.000000000  0.000000000  3.503587693     0.000000000  0.000000000  0.285421713
     6.151232232  0.000000000  0.000000000     0.162569053  0.000000000  0.000000000
     0.000000000 10.081966227  0.000000000     0.000000000  0.099187002  0.000000000
  length of vectors
     3.503587693  6.151232232 10.081966227     0.285421713  0.162569053  0.099187002

VASP's OUTCAR for Sr2PbO4, relaxed in r2SCAN+D4
  FREE ENERGIE OF THE ION-ELECTRON SYSTEM (eV)
  ---------------------------------------------------
  free  energy   TOTEN  =      -272.37805805 eV
  energy  without entropy=     -272.37805805  energy(sigma->0) =     -272.37805805
  Edisp (eV):   -1.03504
  in kB      -1.14466    -1.18580    -1.25911     0.00000     0.00000     0.00000
  external pressure =       -1.20 kB  Pullay stress =        0.00 kB
 VOLUME and BASIS-vectors are now :
 -----------------------------------------------------------------------------
  energy-cutoff  :      600.00
  volume of cell :      218.11
      direct lattice vectors                 reciprocal lattice vectors
     0.000000000  0.000000000  3.507259608     0.000000000  0.000000000  0.285122891
     6.156493618  0.000000000  0.000000000     0.162430120  0.000000000  0.000000000
     0.000000000 10.101357784  0.000000000     0.000000000  0.098996592  0.000000000
  length of vectors
     3.507259608  6.156493618 10.101357784     0.285122891  0.162430120  0.098996592

VASP's OUTCAR for Sr2PbO4, relaxed in r2SCAN+rVV10
  FREE ENERGIE OF THE ION-ELECTRON SYSTEM (eV)
  ---------------------------------------------------
  free  energy   TOTEN  =      -268.11382423 eV
  energy  without entropy=     -268.11382423  energy(sigma->0) =     -268.11382423
  in kB      -1.49301    -1.39171    -1.56694     0.00000     0.00000     0.00000
  external pressure =       -1.48 kB  Pullay stress =        0.00 kB
 VOLUME and BASIS-vectors are now :
 -----------------------------------------------------------------------------
  energy-cutoff  :      600.00
  volume of cell :      217.38
      direct lattice vectors                 reciprocal lattice vectors
     0.000000000  0.000000000  3.504683217     0.000000000  0.000000000  0.285332493
     6.155520366  0.000000000  0.000000000     0.162455802  0.000000000  0.000000000
     0.000000000 10.076444952  0.000000000     0.000000000  0.099241350  0.000000000
  length of vectors
     3.504683217  6.155520366 10.076444952     0.285332493  0.162455802  0.099241350

VASP's OUTCAR for Hg, relaxed in r2SCAN+D3(BJ)
  FREE ENERGIE OF THE ION-ELECTRON SYSTEM (eV)
  ---------------------------------------------------
  free  energy   TOTEN  =       -49.46453680 eV
  energy  without entropy=      -49.46265430  energy(sigma->0) =      -49.46359555
 Edisp (eV)   -0.19322
  in kB       3.71108     2.20538     0.82925     0.57828     1.37188     0.00036
  external pressure =        2.25 kB  Pullay stress =        0.00 kB
 VOLUME and BASIS-vectors are now :
 -----------------------------------------------------------------------------
  energy-cutoff  :      600.00
  volume of cell :       25.56
      direct lattice vectors                 reciprocal lattice vectors
     2.970537791  0.072413171 -0.151029436     0.335372969 -0.030364027 -0.039466991
     0.232005522  2.978138429 -0.319758232    -0.014421827  0.323079816 -0.128752046
     0.425871815  1.118310810  2.758494426     0.016690152  0.035788207  0.345431112
  length of vectors
     2.975256010  3.004227087  3.006871691     0.339049621  0.348088561  0.347680902

VASP's OUTCAR for Hg, relaxed in r2SCAN+D4
  FREE ENERGIE OF THE ION-ELECTRON SYSTEM (eV)
  ---------------------------------------------------
  free  energy   TOTEN  =       -49.41440313 eV
  energy  without entropy=      -49.41274002  energy(sigma->0) =      -49.41357157
  Edisp (eV):   -0.14146
  in kB      -1.89056    -1.87687     0.09336    -0.53793     0.16927     0.85945
  external pressure =       -1.22 kB  Pullay stress =        0.00 kB
 VOLUME and BASIS-vectors are now :
 -----------------------------------------------------------------------------
  energy-cutoff  :      600.00
  volume of cell :       25.84
      direct lattice vectors                 reciprocal lattice vectors
     3.016563790 -0.155149110  0.311549870     0.340408827 -0.006448896 -0.089441482
     0.000386195  3.024051753 -0.216569873     0.031154688  0.320505562 -0.142044515
     0.764272449  1.177227604  2.823894073    -0.035166744  0.025291672  0.353095015
  length of vectors
     3.036575649  3.031796772  3.153467131     0.352022068  0.351953227  0.355742123

VASP's OUTCAR for Hg, relaxed in r2SCAN+rVV10
  FREE ENERGIE OF THE ION-ELECTRON SYSTEM (eV)
  ---------------------------------------------------
  free  energy   TOTEN  =       -48.69012299 eV
  energy  without entropy=      -48.68893825  energy(sigma->0) =      -48.68953062
  in kB       4.47109     0.78390     4.67311     1.16494     6.31843     1.16602
  external pressure =        3.31 kB  Pullay stress =        0.00 kB
 VOLUME and BASIS-vectors are now :
 -----------------------------------------------------------------------------
  energy-cutoff  :      600.00
  volume of cell :       25.15
      direct lattice vectors                 reciprocal lattice vectors
     2.957363465 -0.072286233 -0.004477096     0.337745977 -0.012631759 -0.055680173
     0.082475784  3.047308334 -0.191037499     0.007567594  0.318723383 -0.147235162
     0.493101988  1.240065793  2.709743748     0.001091548  0.022449194  0.358566480
  length of vectors
     2.958250159  3.054404305  3.020533714     0.342537863  0.351169554  0.359270202

VASP's OUTCAR for Hg gas, relaxed in r2SCAN+D3(BJ)
  FREE ENERGIE OF THE ION-ELECTRON SYSTEM (eV)
  ---------------------------------------------------
  free  energy   TOTEN  =       -48.82505484 eV
  energy  without entropy=      -48.82505484  energy(sigma->0) =      -48.82505484
 Edisp (eV)   -0.00050
  in kB      -0.02071    -0.02031    -0.01994     0.00000     0.00000     0.00000
  external pressure =       -0.02 kB  Pullay stress =        0.00 kB
 VOLUME and BASIS-vectors are now :
 -----------------------------------------------------------------------------
  energy-cutoff  :      600.00
  volume of cell :     1441.88
      direct lattice vectors                 reciprocal lattice vectors
    11.000000000  0.000000000  0.000000000     0.090909091  0.000000000  0.000000000
     0.000000000 11.300000000  0.000000000     0.000000000  0.088495575  0.000000000
     0.000000000  0.000000000 11.600000000     0.000000000  0.000000000  0.086206897
  length of vectors
    11.000000000 11.300000000 11.600000000     0.090909091  0.088495575  0.086206897

VASP's OUTCAR for Hg gas, relaxed in r2SCAN+D4
  FREE ENERGIE OF THE ION-ELECTRON SYSTEM (eV)
  ---------------------------------------------------
  free  energy   TOTEN  =       -48.82503536 eV
  energy  without entropy=      -48.82503536  energy(sigma->0) =      -48.82503536
  Edisp (eV):   -0.00047
  in kB      -0.02295    -0.02255    -0.02196     0.00000     0.00000     0.00000
  external pressure =       -0.02 kB  Pullay stress =        0.00 kB
 VOLUME and BASIS-vectors are now :
 -----------------------------------------------------------------------------
  energy-cutoff  :      600.00
  volume of cell :     1441.88
      direct lattice vectors                 reciprocal lattice vectors
    11.000000000  0.000000000  0.000000000     0.090909091  0.000000000  0.000000000
     0.000000000 11.300000000  0.000000000     0.000000000  0.088495575  0.000000000
     0.000000000  0.000000000 11.600000000     0.000000000  0.000000000  0.086206897
  length of vectors
    11.000000000 11.300000000 11.600000000     0.090909091  0.088495575  0.086206897

VASP's OUTCAR for Hg gas, relaxed in r2SCAN+rVV10
  FREE ENERGIE OF THE ION-ELECTRON SYSTEM (eV)
  ---------------------------------------------------
  free  energy   TOTEN  =       -47.96823163 eV
  energy  without entropy=      -47.96823163  energy(sigma->0) =      -47.96823163
  in kB      -0.02074    -0.02054    -0.02019    -0.00000     0.00000     0.00000
  external pressure =       -0.02 kB  Pullay stress =        0.00 kB
 VOLUME and BASIS-vectors are now :
 -----------------------------------------------------------------------------
  energy-cutoff  :      600.00
  volume of cell :     1441.88
      direct lattice vectors                 reciprocal lattice vectors
    11.000000000  0.000000000  0.000000000     0.090909091  0.000000000  0.000000000
     0.000000000 11.300000000  0.000000000     0.000000000  0.088495575  0.000000000
     0.000000000  0.000000000 11.600000000     0.000000000  0.000000000  0.086206897
  length of vectors
    11.000000000 11.300000000 11.600000000     0.090909091  0.088495575  0.086206897
